# Optical properties: BaSrHgPbO4, polymorph S6

The nominal charges in BaSrHgPbO4 are Ba +2, Sr +2, Hg +2, Pb +2 and O -2.

Optical properties of BaSrHgPbO4 in polymorph S6
Structure: S6 (P1), 64 atoms
Method: independent electrons in r²SCAN+rVV10, shifted by 0.64 eV to HSE06's gap
Left out: excitons, local fields (not in the ±; a field response has them), transitions that need a phonon, spin–orbit coupling in the spectrum, bands over 21 eV up
Not converged: absorption just above the edge, and so its onset and a film's efficiency


VASP, diagonal of the static dielectric tensor before the shift (principal values and birefringence use the whole tensor)
     E(ev)        X           Y           Z
    0.000000    4.240748    4.801415    4.369614

VASP, HSE06's levels at the band edges (eV)
 k-point     1 :       0.0000    0.0000    0.0000
  band No.  band energies     occupation
    319       2.3382      2.00000
    320       2.3841      2.00000
    321       5.6981      0.00000
    322       5.7448      0.00000

Direct transitions in r²SCAN+rVV10, with oscillator strengths f along x, y, z
lowest: 2.688 eV at Γ, (O p 69%, Pb s 14% and Pb p 12%) → (Pb p 45%, O p 18% and Hg p 16%), f = 0.0001, 0.0001, 0.0001
lowest with f ≥ 0.05: 2.848 eV at (0, 0.5, 0), (O p 66%, Pb s 15% and Pb p 13%) → (O p 31%, Pb p 27% and Hg d 14%), f = 0.0044, 0.0757, 0.0146

First and highest prominent peaks of the mean ε₂ below 13 eV
6.18 eV: 5.57, O p → O p 26% and O p → Pb p 12%

Colour of daylight after 10 µm (CIELAB)
after the shift: L* 100, a* 0, b* 0
with no shift: L* 100, a* -22, b* 53

Values (± is the change between k-meshes, and at least the last digit)
Gap in r²SCAN+rVV10 (eV): 2.67
Gap in HSE06 (eV): 3.31 ± 0.01
Least direct gap after the shift (eV): 3.33 ± 0.01
Gap in HSE06 with r²SCAN's spin–orbit change (eV): 3.29 ± 0.01
Mean electronic permittivity after the shift: 4.17 ± 0.02
Most that the missing bands could add to it, by the sum rule: 0.75
Mean permittivity with no shift: 4.47
Mean index at 589 nm: 2.125 ± 0.006
Birefringence at 589 nm without local fields: 0.192 ± 0.009
Abbe number: 16 ± 1
Energy at which absorption first reaches 1 per µm (eV): 3.46 ± 0.11
Absorption 0.5 eV above the least direct gap (1/µm): 6.9 ± 3.9
Ideal solar efficiency of a 500 nm film (%): 1.5 ± 0.5
Solar limit of a perfect absorber with the same gap (%): 2.2 ± 0.1



Wall time and hardware
Rough PBE steps, only to start the orbitals (for the spectrum), in VASP at 600 eV, 64 atoms of S6 (P1), 8 k-points, 380 bands: 1016 s on 16 CPU cores (AMD EPYC)
r²SCAN+rVV10, self-consistent (for the spectrum), in VASP at 600 eV, 64 atoms of S6 (P1), 8 k-points, 380 bands: 951 s on 16 CPU cores (AMD EPYC)
r²SCAN+rVV10, dielectric function at the held density (for the spectrum), in VASP at 600 eV, 64 atoms of S6 (P1), 2 k-points, 672 bands: 256 s on 16 CPU cores (AMD EPYC)
r²SCAN+rVV10, dielectric function at the held density (for the spectrum), in VASP at 600 eV, 64 atoms of S6 (P1), 8 k-points, 672 bands: 964 s on 16 CPU cores (AMD EPYC)
r²SCAN+rVV10, dipoles at single k-points at the held density (for the spectrum), in VASP at 600 eV, 64 atoms of S6 (P1), 2 k-points, 400 bands: 528 s on 16 CPU cores (AMD EPYC)
Rough PBE steps, only to start the orbitals (for HSE06's gap), in VASP at 500 eV, 64 atoms of S6 (P1), 4 k-points, 378 bands: 895 s on 16 CPU cores (Intel(R) Xeon(R) Processor)
r²SCAN, self-consistent (for HSE06's gap), in VASP at 500 eV, 64 atoms of S6 (P1), 4 k-points, 378 bands: 1085 s on 16 CPU cores (Intel(R) Xeon(R) Processor)
r²SCAN, continued with the band edges' points (for HSE06's gap), in VASP at 500 eV, 64 atoms of S6 (P1), 4 k-points, 378 bands: 728 s on 16 CPU cores (Intel(R) Xeon(R) Processor)
HSE06, self-consistent from converged r²SCAN orbitals (for HSE06's gap), in VASP at 500 eV, 64 atoms of S6 (P1), 4 k-points, 352 bands: 11640 s on 16 CPU cores (Intel(R) Xeon(R) Processor)
Rough PBE steps, only to start the orbitals (for the error bar of HSE06's gap), in VASP at 500 eV, 64 atoms of S6 (P1), 2 k-points, 378 bands: 343 s on 16 CPU cores (AMD EPYC)
r²SCAN, self-consistent (for the error bar of HSE06's gap), in VASP at 500 eV, 64 atoms of S6 (P1), 2 k-points, 378 bands: 410 s on 16 CPU cores (AMD EPYC)
r²SCAN, continued with the band edges' points (for the error bar of HSE06's gap), in VASP at 500 eV, 64 atoms of S6 (P1), 3 k-points, 380 bands: 573 s on 16 CPU cores (AMD EPYC)
HSE06, self-consistent from converged r²SCAN orbitals (for the error bar of HSE06's gap), in VASP at 500 eV, 64 atoms of S6 (P1), 3 k-points, 352 bands: 3748 s on 16 CPU cores (AMD EPYC)
Rough PBE steps, only to start the orbitals (for the spin–orbit change), in VASP at 500 eV, 64 atoms of S6 (P1), 2 k-points, 378 bands: 286 s on 16 CPU cores (AMD EPYC)
r²SCAN, self-consistent (for the spin–orbit change), in VASP at 500 eV, 64 atoms of S6 (P1), 2 k-points, 378 bands: 348 s on 16 CPU cores (AMD EPYC)
r²SCAN, continued with the band edges' points (for the spin–orbit change), in VASP at 500 eV, 64 atoms of S6 (P1), 3 k-points, 380 bands: 424 s on 16 CPU cores (AMD EPYC)
Rough PBE steps, only to start the orbitals of spinors (for the spin–orbit change), in VASP at 500 eV, 64 atoms of S6 (P1), 2 k-points, 756 bands: 1281 s on 16 CPU cores (AMD EPYC)
r²SCAN with spin–orbit coupling, self-consistent (for the spin–orbit change), in VASP at 500 eV, 64 atoms of S6 (P1), 2 k-points, 756 bands: 2122 s on 16 CPU cores (AMD EPYC)
r²SCAN with spin–orbit coupling, continued with the band edges' points (for the spin–orbit change), in VASP at 500 eV, 64 atoms of S6 (P1), 3 k-points, 756 bands: 1957 s on 16 CPU cores (AMD EPYC)

Further known sources of error: the limited number of empty bands.
